# Charges and bonding: KAsPo3, polymorph S8

Calculated with VASP (r²SCAN+rVV10 and r²SCAN).

The nominal charges in KAsPo3 are K +1, As +5 and Po -2.

Charges and bonding of KAsPo3 in polymorph S8
Structure: S8 (P1), 60 atoms
Method: Bader basins of the density in r²SCAN with rVV10, by critic2

Bader charges (e) and basin volumes (Å³), as each element's mean (± is the change with lighter settings, and at least 0.01)
K: +0.79 ± 0.01, nominal charge +1, volume 23.0
Po: -0.24 ± 0.01, nominal charge -2, volume 45.7, sites from -0.39 to -0.11
As: -0.08 ± 0.01, nominal charge +5, volume 28.5, sites from -0.09 to -0.06
Nominal charges are assumed with the formula, for every polymorph alike, and need not be this structure's oxidation states

Hirshfeld charges (e), as each element's mean
K +0.11, Po -0.05, As +0.02

Least density on the line between neighbours (e/Å³), as a mean, with their mean distance and the ELF there
As–As: 0.58 at 2.45 Å, ELF 0.78
Po–As: 0.42 at 2.74 Å, ELF 0.64
Po–Po: 0.21 at 3.29 Å, ELF 0.38
K–Po: 0.05 at 3.75 Å, ELF 0.03
K–As: 0.04 at 3.66 Å, ELF 0.02

Range of the smooth density's electrostatic energy at the nuclei, among each element's sites (eV; not core levels: no exchange, correlation or one-centre terms)
K 0.28, Po 0.67, As 0.17

Wall time and hardware
Rough PBE steps, only to start the orbitals (for the charges), in VASP at 600 eV, 60 atoms of S8 (P1), 14 k-points, 524 bands: 3830 s on 16 CPU cores (AMD EPYC)
r²SCAN+rVV10, self-consistent (for the charges), in VASP at 600 eV, 60 atoms of S8 (P1), 14 k-points, 524 bands: 4786 s on 16 CPU cores (AMD EPYC)
r²SCAN+rVV10, ELF of converged orbitals (for the charges), in VASP at 600 eV, 60 atoms of S8 (P1), 14 k-points, 524 bands: 76 s on 16 CPU cores (AMD EPYC)
Rough PBE steps, only to start the orbitals (for the charges' error bars), in VASP at 500 eV, 60 atoms of S8 (P1), 8 k-points, 524 bands: 1318 s on 16 CPU cores (AMD EPYC)
r²SCAN, self-consistent (for the charges' error bars), in VASP at 500 eV, 60 atoms of S8 (P1), 8 k-points, 524 bands: 1571 s on 16 CPU cores (AMD EPYC)
Bader basins in critic2, 60 atoms of S8 (P1), grid 180×192×240: 32.7 s with 16 CPU threads (AMD EPYC)
Hirshfeld charges in critic2, 60 atoms of S8 (P1), grid 180×192×240: 48.6 s with 16 CPU threads (AMD EPYC)
